# A search for the first reaction for S6: PtPb3Cl10

Its self-consistent runs, the preliminary ones and those for corrections included. Energies and band edges depend on the cutoff and k-points, and different programs and functionals share no zero
| Program | Functional | Cutoff (eV) | Cell | Å³/atom | k-points | Energy (eV) | Pressure (GPa) | Largest force (eV/Å) |
| --- | --- | --- | --- | --- | --- | --- | --- | --- |
| VASP | r2scan+rvv10 (spin) | 500 | Pb4Cl8 | 26.888 | 8 | −285.51118 |  | 0.0285 |
| VASP | r2scan+rvv10 | 600 | Pb4Cl8 | 25.829 | 6 | −285.58023 | −0.005 | 0.0029 |
| VASP | r2scan+rvv10 | 600 | Pb4Cl8 | 25.829 | 18 | −285.58314 | 0.064 | 0.0036 |
| VASP | r2scan+rvv10 (spin) | 500 | Pt2Pb2Cl12 | 25.897 | 7 | −297.76150 |  | 0.0985 |
| VASP | r2scan+rvv10 | 600 | Pt2Pb2Cl12 | 25.038 | 5 | −297.96430 | 0.009 | 0.0090 |
| VASP | r2scan+rvv10 | 600 | Pt2Pb2Cl12 | 25.010 | 5 | −297.96437 | 0.005 | 0.0007 |
| VASP | r2scan+rvv10 | 600 | Pt2Pb2Cl12 | 25.010 | 24 | −297.96611 | 0.079 | 0.0021 |
| VASP | r2scan+rvv10 (spin) | 500 | Pt1Ag2Cl6 | 24.608 | 6 | −129.22895 |  | 0.1290 |
| VASP | r2scan+rvv10 | 600 | Pt1Ag2Cl6 | 22.152 | 4 | −129.40991 | 0.030 | 0.0067 |
| VASP | r2scan+rvv10 | 600 | Pt1Ag2Cl6 | 22.122 | 4 | −129.41011 | −0.002 | 0.0022 |
| VASP | r2scan+rvv10 | 600 | Pt1Ag2Cl6 | 22.122 | 23 | −129.40894 | 0.088 | 0.0026 |
